# The study of self-trapping for F1-1: Sn4B6Pb5O18

Its other runs
| Program | Run | Functional | Cutoff or basis | Atoms | k-mesh | Energy (eV) | Levels round the gap (eV) |
| --- | --- | --- | --- | --- | --- | --- | --- |
| VASP | supercell | pbesol | 420 eV | 99 | one point | −698.53190 | 1.722 1.810 4.478 4.540 |
| VASP | supercell | r2scan+rvv10 | 420 eV | 99 | one point | −1764.06153 | 2.780 2.863 5.796 5.852 |
| VASP | neutral supercell distorted for a carrier | pbesol | 420 eV | 99 | one point | −698.15885 | 1.696 2.388 4.465 4.533 |
| VASP | neutral supercell distorted for a carrier | pbesol | 420 eV | 99 | one point | −698.14032 | 1.698 2.407 4.466 4.534 |
| VASP | neutral supercell distorted for a carrier | pbesol | 420 eV | 99 | one point | −698.24122 | 1.768 1.867 4.504 4.562 |
| VASP | neutral supercell distorted for a carrier | pbesol | 420 eV | 99 | one point | −697.99495 | 1.704 2.571 4.444 4.522 |
| VASP | neutral supercell distorted for a carrier | pbesol | 420 eV | 99 | one point | −698.15584 | 1.699 2.390 4.467 4.533 |
| VASP | neutral supercell distorted for a carrier | pbesol | 420 eV | 99 | one point | −697.61971 | 1.760 1.861 4.435 4.545 |
| VASP | neutral supercell distorted for a carrier | pbesol | 420 eV | 99 | one point | −698.14975 | 1.700 2.397 4.472 4.535 |
| VASP | neutral supercell distorted for a carrier | r2scan+rvv10 | 420 eV | 99 | one point | −1763.45540 | 2.741 3.739 5.730 5.806 |
| VASP | neutral supercell distorted for a carrier | r2scan+rvv10 | 420 eV | 99 | one point | −1763.64704 | 2.736 3.530 5.763 5.819 |
| VASP | supercell | pbesol | 420 eV | 99 | one point | −698.52243 | 1.717 1.810 4.478 4.541 |
| VASP | supercell | pbesol | 420 eV | 99 | one point | −698.52328 | 1.729 1.815 4.480 4.545 |
